# Thermal conductivity of the lattice: Np4P3Cl7, polymorph S2

The nominal charges in Np4P3Cl7 are Np +4, P -3 and Cl -1.

Thermal conductivity of the lattice of polymorph S2, from three-phonon and isotope scattering in PET-OMat (phono3py, relaxation times, with the terms between branches)
| T (K) | Mean over directions (W/(m K)) | Share from coherence between branches |
| --- | --- | --- |
| 100 | 2.41 | 2% |
| 200 | 1.14 | 5% |
| 300 | 0.776 | 9% |
| 600 | 0.430 | 18% |
| 900 | 0.321 | 27% |

At 300 K, in W/(m K)
| Mean | Error bar | Along a | Along b | Along c | Mean with 30 nm grains |
| --- | --- | --- | --- | --- | --- |
| 0.78 | ±0.05 | 2.24 | 0.0375 | 0.0615 | 0.512 |

Sources of the error bar of S2, added in quadrature
| Source | Arithmetic | Change (W/(m K)) |
| --- | --- | --- |
| Mesh | 0.819 − 0.776 | 0.043 |
| Range of the constants | 0.785 − 0.819 | −0.034 |

Diffusivity κ/C and effusivity √(κC) of S2, from the mean conductivity and the harmonic heat capacity
| T (K) | κ (W/(m K)) | C (MJ/(m³ K)) | Diffusivity (mm²/s) | Effusivity (W √s/(m² K)) |
| --- | --- | --- | --- | --- |
| 100 | 2.41 | 0.866 | 2.78 | 1440 |
| 300 | 0.776 | 1.22 | 0.637 | 970 |
| 600 | 0.430 | 1.27 | 0.338 | 740 |

The modes of S2 at 300 K, with medians weighted by the heat carried as particles
| Median frequency (THz) | Speed (km/s) | Lifetime (ps) | Mean free path (nm) |
| --- | --- | --- | --- |
| 1.1 | 1.49 | 12 | 18 |

Anharmonicity of S2
| T (K) | Width ÷ frequency, capped at 100%, mean by heat capacity | Heat capacity in overdamped modes | Anharmonic share of the rms force |
| --- | --- | --- | --- |
| 100 | 0.8% | 0.0% | 19% |
| 300 | 2.7% | 0.0% | 28% |
| 600 | 5.5% | 0.0% | 38% |

Limits and warnings
The bar is the mean's alone, and covers the mesh and the range of the third-order constants, but those constants weren't tested against DFT for S2. It doesn't cover the harmonic supercell's size, four-phonon scattering, the shift of frequencies with temperature or defects, which may matter more.
The formula for the coherence counts beating within one layer, chain or molecular unit as flow, even where no force joins that unit to the next. So it can overstate the conductivity across weak bonds, and with it the mean, which the bar doesn't cover.
This is the lattice's part alone. If it is a metal, as in the DFT that relaxed it, the electrons carry heat too and scatter the phonons, and both are left out.
For these phonons DFT's structure of S2 was relaxed afresh in PET-OMat, which changed it by −0.8% in volume and up to 0.39 Å in an atom's place. The phonons are those of the result, which can differ from the search's structure too.
With the force constants interpolated between the supercell's own wave vectors, S2 has imaginary modes down to 0.12i THz, which are left out of any sum that meets them. At q = (0, 0, 1/6) in the conventional cell's reciprocal axes, interpolation gives 0.12i THz, and a supercell that holds that wave vector gives 0.12i THz. So the potential has a weak instability there, and values that hang on the lowest modes are unsure.
The potential has no spins, so magnetic order, its heat capacity and its coupling to the lattice are left out.
No separate long-range electric term is added to the phonons, so the splitting of longitudinal from transverse optical modes is missing at Γ and rough near it.
The values are for a perfect crystal, and assume that the phase survives at each temperature.

Potential
The potential here is PET-OMat (pet-omat-s v1.0.0), an open one that learned PBE and covers these elements. It has no spin–orbit coupling, and no bar covers that. Np is given a mass of 237.05, and the heat and damage of radioactive decay are left out.

Wall time and hardware
The test of anharmonicity, the third-order constants and phono3py's three runs, in PET-OMat, for S2 (42 atoms in the cell): 4,885 s on 60 CPU cores, of which the potential used 32.






Further known sources of error: the Lorentzian lines, which overstate the terms between branches.